# Excerpts of the magnetic runs: VBSO3 (part 1 of 3)

These runs are our DFT code's, and start from VASP's structure. Unless another functional is named they are based on r²SCAN, with a Hubbard U where the polymorph has one.

The nominal charges in VBSO3 are V +5, B +3, S -2 and O -2.

Starting structure, polymorph S14, from a relaxation in r²SCAN+rVV10 that was later run again
atoms  volume (Å³ an atom)
48     13.221

The state that goes on, after relaxation of the cell and atoms in r²SCAN+D4, polymorph S14
state    atoms  volume (Å³ an atom)  space group  E (eV)       gap (eV)  moments (μB)
start 1  48     13.652               P-1          -45523.0239  0.399     O |m| 0.00 to 0.16 V +1.14,-0.56,+1.34,+1.06,+1.34,+1.06,+1.14,-0.56

The primitive cell to which the supercells and wavevectors below refer, and its spins, polymorph S14
a =   6.1576  -0.0387  -0.0069  (Å; length 6.158)
b =  -2.6623  10.0004  -0.0073  (Å; length 10.349)
c =  -0.6939  -2.0403  10.6625  (Å; length 10.878)
element  fractional position   moment (μB)
V        0.5154 0.8378 0.2456  +1.14
V        0.7726 0.6073 0.6001  -0.56
V        0.6793 0.3288 0.7565  +1.33
V        0.4107 0.5507 0.3827  +1.06
V        0.9870 0.3332 0.2445  +1.34
V        0.2562 0.1116 0.6185  +1.06
V        0.1514 0.8245 0.7556  +1.14
V        0.8942 0.0553 0.4015  -0.56

Collinear spin orders in r²SCAN, polymorph S14: the lowest 14 of 32, each against parallel spins in its own supercell (rows of the matrix on the primitive cell)
supercell    spins                             above parallel (meV a primitive cell)  gap (eV)
100/010/001  udduuddu (sizes changed)          -40.530                                0.71
100/010/001  udduduud                          -36.336                                0.59
100/020/001  uuuuuududdddddud (sizes changed)  -22.210                                0.62
110/020/001  uuuuuudddddddduu (sizes changed)  -18.309                                0.69
110/020/001  uuuudduddddduudd (sizes changed)  41.767                                 0.55
100/010/001  uuuudddu (sizes changed)          89.121                                 0.55
110/020/001  ddududuuuddududu                  93.593                                 0.56
100/020/001  duududududdududu (sizes changed)  112.580                                0.51
100/010/001  uduuuddu (sizes changed)          113.039                                0.50
110/020/001  uuuududududduddd (sizes changed)  172.812                                0.59
100/010/001  udduuudu (sizes changed)          229.086                                0.73
100/010/001  uuuududd (sizes changed)          230.709                                0.73
100/010/001  uuuuddud (sizes changed)          235.085                                0.75
100/010/001  uuduuddd                          239.998                                0.55
sizes changed or none kept: the order's moments changed size by over a third, or vanished. It is ranked, but left out of any Heisenberg fit

The order that is called the lowest from here on, polymorph S14
udduuddu (sizes changed) in 100/010/001

The lowest order after its own relaxation in r²SCAN+D4, polymorph S14
state         atoms  volume (Å³ an atom)  space group  E (eV)        gap (eV)  moments (μB)
lowest order  48     13.641               P-1          -45523.43561  0.831     O |m| 0.00 to 0.15 V +1.12,-1.05,-1.08,+1.07,+1.08,-1.07,-1.12,+1.05


Our DFT code, the lowest of the runs with spin–orbit coupling, polymorph S14. Fully relativistic potentials give this energy a zero of its own.
Magnetization: |M| = 0.0000 μB,  M = (-0.0000, -0.0000, -0.0000) μB
E sigma→0 (E₀):  -45509.817031 eV

Our DFT code, high-frequency dielectric tensor by linear response in HSE06, polymorph S14, and the hybrid's share of exact exchange
  3.884   -0.562    0.688
 -0.562    9.031   -3.549
  0.688   -3.549    6.148
3 / trace = 3 / 19.063 = 0.157
Our DFT code warned that the k-mesh looks too coarse for this response.

On the structure relaxed in r2SCAN+EpsX+D4, polymorph S14 (48 atoms, P-1, 13.604 Å³ an atom). The gaps are between the points of a coarse k-mesh, and so are upper limits
method and order                E (eV)        gap (eV)  net moment (μB)  moments (μB)
r2SCAN+EpsX+D4, lowest order    -45508.43128  2.409     0.0              O |m| 0.00 to 0.16 V +1.40,-1.35,-0.86,+0.86,+0.86,-0.86,-1.40,+1.35
r2SCAN+EpsX+D4, parallel spins  -45508.41314  2.238     12.0             O |m| 0.00 to 0.16 V +1.39,+1.35,+0.86,+0.87,+0.86,+0.87,+1.39,+1.35
HSE06+D4, lowest order          -45415.77935  2.189     0.0              O |m| 0.00 to 0.15 V +1.39,-1.35,-0.83,+0.83,+0.83,-0.84,-1.39,+1.35

The lowest order's own cell after that relaxation, and its moments over 0.3 μB, polymorph S14
a =   6.1572  -0.0507  -0.0180  (Å; length 6.157)
b =  -2.6818   9.9724  -0.0071  (Å; length 10.327)
c =  -0.7090  -2.0371  10.6638  (Å; length 10.880)
element  fractional position   moment (μB)
V        0.5075 0.8478 0.2469  +1.40
V        0.7745 0.6033 0.5930  -1.35
V        0.6901 0.3319 0.7523  -0.86
V        0.4027 0.5553 0.3811  +0.86
V        0.9768 0.3304 0.2491  +0.86
V        0.2640 0.1071 0.6202  -0.86
V        0.1592 0.8146 0.7543  -1.40
V        0.8922 0.0590 0.4083  +1.35

Starting structure, polymorph S15, from a relaxation in r²SCAN+rVV10 that was later run again
atoms  volume (Å³ an atom)
48     12.298

The state that goes on, after relaxation of the cell and atoms in r²SCAN+D4, polymorph S15
state    atoms  volume (Å³ an atom)  space group  E (eV)        gap (eV)  moments (μB)
start 1  48     12.639               P-1          -45522.23256  0.115     O |m| 0.00 to 0.21 S -0.13,-0.18,-0.13,-0.18,-0.13,-0.18,-0.13,-0.18 V +0.96,+1.01,+0.95,+1.01,+0.96,+1.01,+0.96,+1.01

The primitive cell to which the supercells and wavevectors below refer, and its spins, polymorph S15
a =   7.1493   0.0031   0.0296  (Å; length 7.149)
b =  -3.5132   8.5405  -0.0131  (Å; length 9.235)
c =  -0.5503  -0.9528   9.9314  (Å; length 9.992)
element  fractional position   moment (μB)
V        0.3204 0.6727 0.0352  +0.95
V        0.3038 0.3554 0.1641  +1.01
V        0.1804 0.3279 0.4646  +0.95
V        0.1972 0.6451 0.3357  +1.01
V        0.8205 0.6727 0.5352  +0.95
V        0.8037 0.3554 0.6640  +1.01
V        0.6804 0.3278 0.9647  +0.96
V        0.6971 0.6451 0.8358  +1.01

Collinear spin orders in r²SCAN, polymorph S15: the lowest 14 of 34, each against parallel spins in its own supercell (rows of the matrix on the primitive cell)
supercell    spins             above parallel (meV a primitive cell)  gap (eV)
100/010/001  ududdudu          -50.265                                0.46
101/010/002  dudududuudududud  -40.026                                0.42
100/010/001  uudddduu          -29.833                                0.41
100/011/002  ddudduuuuuduuddd  -13.181                                0.34
100/010/001  udduuddu          13.503                                 0.36
101/011/002  duududduudduduud  20.801                                 0.34
101/010/002  dddduuuuuuuudddd  33.946                                 0.30
101/011/002  dddduuuuuuuudddd  38.603                                 0.31
100/020/001  uudddduddduuuudd  140.962                                0.33
100/020/001  duduududdduddudu  141.612                                0.31
101/010/002  dduudduuuddduudd  155.496                                0.28
101/011/002  dddduduuuuuudddd  201.418                                0.23
101/011/002  udududuudududddu  320.460                                0.28
101/010/002  dduuudduudduduuu  515.632                                0.20

The order that is called the lowest from here on, polymorph S15
ududdudu in 100/010/001


Our DFT code, HSE06, polymorph S15, the lowest order, run in supercell 101/010/002
Crystal: 96 atoms, lattice volume = 1213.313 Å³
Magnetization: 0.0000 μB (320.0000 up, 320.0000 down)
Absolute magnetization: 35.6450 μB (∫|ρ↑−ρ↓|, with the PAW one-centre terms)
E sigma→0 (E₀):  -90809.416876 eV

Our DFT code, HSE06, polymorph S15, a rival (dudududuudududud in 101/010/002), run in supercell 101/010/002
Crystal: 96 atoms, lattice volume = 1213.313 Å³
Magnetization: 0.0000 μB (320.0000 up, 320.0000 down)
Absolute magnetization: 35.7058 μB (∫|ρ↑−ρ↓|, with the PAW one-centre terms)
E sigma→0 (E₀):  -90809.371056 eV

That rival above the lowest order, polymorph S15. It is the closest among the orders that fit one supercell with the lowest, kept their moments before the hybrid and differ from it in the fitted pairs' alignments. The hybrid's difference is rounded to a hundredth of a meV
functional  meV a primitive cell
r²SCAN      10.238
HSE06       22.910



The lowest order after its own relaxation in r²SCAN+D4, polymorph S15
state         atoms  volume (Å³ an atom)  space group  E (eV)        gap (eV)  moments (μB)
lowest order  48     12.592               P-1          -45522.29544  0.469     O |m| 0.00 to 0.21 S -0.03,-0.17,-0.03,-0.17,+0.03,+0.17,+0.03,+0.17 V +0.92,-1.02,+0.92,-1.02,-0.92,+1.02,-0.92,+1.02



Our DFT code, the lowest of the runs with spin–orbit coupling, polymorph S15. Fully relativistic potentials give this energy a zero of its own.
Magnetization: |M| = 0.0000 μB,  M = (-0.0000, -0.0000, -0.0000) μB
E sigma→0 (E₀):  -45508.389093 eV



Our DFT code, high-frequency dielectric tensor by linear response in HSE06, polymorph S15, and the hybrid's share of exact exchange
 11.044    1.408   -6.323
  1.408    4.536   -1.148
 -6.323   -1.148   10.087
3 / trace = 3 / 25.667 = 0.117
Our DFT code warned that the k-mesh looks too coarse for this response.


Starting structure, polymorph S57, as r²SCAN+rVV10 relaxed it
atoms  volume (Å³ an atom)
24     12.256

The state that goes on, after relaxation of the cell and atoms in r²SCAN+D4, polymorph S57
state    atoms  volume (Å³ an atom)  space group  E (eV)        gap (eV)  moments (μB)
start 1  24     12.95                P1           -22760.85824  0.98      V +0.56,+1.30,-0.56,-1.30

The primitive cell to which the supercells and wavevectors below refer, and its spins, polymorph S57
a =   4.9169  -0.0149   0.1547  (Å; length 4.919)
b =   1.7656   5.9458   0.1383  (Å; length 6.204)
c =   1.5937   0.0288  10.6721  (Å; length 10.791)
element  fractional position   moment (μB)
V        0.2607 0.3587 0.7291  +0.56
V        0.0779 0.8201 0.4054  +1.30
V        0.7388 0.6420 0.2702  -0.56
V        0.9199 0.1809 0.5944  -1.30

Collinear spin orders in r²SCAN, polymorph S57: the lowest 14 of 38, each against parallel spins in its own supercell (rows of the matrix on the primitive cell)
supercell    spins                     above parallel (meV a primitive cell)  gap (eV)
101/011/002  udduduud                  -123.099                               1.01
110/020/001  udduduud                  -121.023                               0.90
200/010/001  uuuudddd                  -120.743                               0.91
110/020/001  uuuudddd                  -86.799                                0.96
101/011/002  uuuudddd                  -84.719                                0.91
200/010/001  udduduud                  -81.494                                0.87
100/010/001  uddu (sizes changed)      -40.103                                0.81
100/011/002  uuuudddd (sizes changed)  -38.240                                0.81
100/020/001  uuuudddd (sizes changed)  -37.315                                0.75
100/010/002  udduduud (sizes changed)  -37.307                                0.69
100/020/001  udduduud (sizes changed)  -0.473                                 0.81
100/011/002  udduduud (sizes changed)  0.416                                  0.75
100/011/002  uududdud (sizes changed)  37.279                                 0.84
100/010/002  uuuddudd (sizes changed)  37.456                                 0.79
sizes changed or none kept: the order's moments changed size by over a third, or vanished. It is ranked, but left out of any Heisenberg fit

The order that is called the lowest from here on, polymorph S57
udduduud in 101/011/002

The lowest order after its own relaxation in r²SCAN+D4, polymorph S57. A supercell has its own k-mesh, so this energy doesn't compare with the primitive cell's
state         atoms  volume (Å³ an atom)  space group  E (eV)        gap (eV)  moments (μB)
lowest order  48     13.046               P-1          -45522.44249  0.946     O |m| 0.00 to 0.15 V +1.15,-0.99,-1.15,+0.99,-1.15,+0.99,+1.15,-0.99


Our DFT code, the lowest of the runs with spin–orbit coupling, polymorph S57. Fully relativistic potentials give this energy a zero of its own.
Magnetization: |M| = 0.0000 μB,  M = (-0.0000, +0.0000, -0.0000) μB
E sigma→0 (E₀):  -45508.668390 eV

Our DFT code, high-frequency dielectric tensor by linear response in HSE06, polymorph S57, and the hybrid's share of exact exchange
  4.770   -0.574   -0.524
 -0.574    3.716    0.550
 -0.524    0.550    4.405
3 / trace = 3 / 12.892 = 0.233
Our DFT code warned that the k-mesh looks too coarse for this response.

On the structure relaxed in r2SCAN+EpsX+D4, polymorph S57 (48 atoms, P-1, 12.957 Å³ an atom). The gaps are between the points of a coarse k-mesh, and so are upper limits
method and order                E (eV)        gap (eV)  net moment (μB)  moments (μB)
r2SCAN+EpsX+D4, lowest order    -45501.44017  3.197     0.0              O |m| 0.00 to 0.12 V +1.50,-0.76,-1.50,+0.76,-1.50,+0.76,+1.50,-0.76
r2SCAN+EpsX+D4, parallel spins  -45501.42224  3.08      12.0             O |m| 0.00 to 0.12 V +1.50,+0.77,+1.50,+0.77,+1.50,+0.77,+1.50,+0.77
HSE06+D4, lowest order          -45415.37211  2.367     0.0              O |m| 0.00 to 0.11 V +1.46,-0.75,-1.46,+0.75,-1.46,+0.75,+1.46,-0.75

The lowest order's own cell after that relaxation, and its moments over 0.3 μB, polymorph S57
a =  -3.0345   5.9164  -0.2551  (Å; length 6.654)
b =  -6.5501  -5.9410  -0.6701  (Å; length 8.868)
c =  -2.5833  -0.0541  10.7040  (Å; length 11.011)
element  fractional position   moment (μB)
V        0.2185 0.8642 0.7439  +1.50
V        0.6414 0.8234 0.4054  -0.76
V        0.2821 0.6357 0.2556  -1.50
V        0.8591 0.6765 0.5940  +0.76
V        0.7185 0.3642 0.7439  -1.50
V        0.1414 0.3234 0.4054  +0.76
V        0.7821 0.1357 0.2556  +1.50
V        0.3591 0.1765 0.5940  -0.76

Starting structure, polymorph S7, as r²SCAN+rVV10 relaxed it
atoms  volume (Å³ an atom)
24     12.245

Our DFT code, linear response in r²SCAN+U, polymorph S7, in a first state, with U in = V 4.0 eV, cell repeated 2×2×1
Crystal: 96 atoms, lattice volume = 1175.505 Å³
V (atom 20 and its equivalents): n₀ = 3.1698, χ₀ = -0.3236 eV⁻¹, χ = -0.1197 eV⁻¹, U = 5.192 eV
V (atom 21 and its equivalents): n₀ = 3.1678, χ₀ = -0.4299 eV⁻¹, χ = -0.1271 eV⁻¹, U = 5.487 eV

Our DFT code, linear response in r²SCAN+U, polymorph S7, in the lowest state of the search below, with U in = V 5.34 eV, cell repeated 2×2×1
Crystal: 96 atoms, lattice volume = 1175.505 Å³
V (atom 20 and its equivalents): n₀ = 3.1279, χ₀ = -0.2770 eV⁻¹, χ = -0.1147 eV⁻¹, U = 5.080 eV
V (atom 21 and its equivalents): n₀ = 3.1341, χ₀ = -0.3620 eV⁻¹, χ = -0.1222 eV⁻¹, U = 5.396 eV

U by element, polymorph S7. The U used comes from the state before the last search, as the mean over that element's sites, and the last column is how far it moves when recalculated in that search's lowest state
element  U used (eV)  from             change (eV)
V        5.34         linear response  -0.1

Occupation-matrix control in r²SCAN+U, polymorph S7, V with 0 electrons on two of the cell's four V ions, over which the whole cell's energy is shared, while the others start as they last ended: 1 of 1 starts converged (the shell has 1 high-spin filling), and the lowest 1 are listed
start           above lowest (eV an ion)  gap (eV)  moments (μB)
↑ none, ↓ none  0.0000                    0.24      O |m| 0.01 to 0.35 V |m| 1.18 to 1.36

Occupation-matrix control in r²SCAN+U, polymorph S7, V with 1 electrons on two of the cell's four V ions, over which the whole cell's energy is shared, while the others start as they last ended: 5 of 5 starts converged (the shell has 5 high-spin fillings), and the lowest 5 are listed
start            above lowest (eV an ion)  gap (eV)  moments (μB)
↑ z2, ↓ none     0.0000                    0.24      O |m| 0.01 to 0.35 V |m| 1.18 to 1.36
↑ x2-y2, ↓ none  0.0000                    0.24      O |m| 0.01 to 0.35 V |m| 1.18 to 1.36
↑ xz, ↓ none     0.0001                    0.25      O |m| 0.01 to 0.35 V |m| 1.18 to 1.36
↑ xy, ↓ none     0.6558                    0.50      O |m| 0.00 to 0.35 V |m| 1.20 to 1.37
↑ yz, ↓ none     1.0180                    0.84      V |m| 0.90 to 1.44

Our DFT code, U-ramping in r²SCAN+U, polymorph S7 (some columns)
ramp step   1: up U = 0.0000 eV  F+E_penalty+E_count = -22759.62110655 eV  (n_scf = 31, accepted)
ramp step   2: up U = 0.2500 eV  F+E_penalty+E_count = -22758.85969223 eV  (n_scf = 17, accepted)
ramp step   3: up U = 0.5000 eV  F+E_penalty+E_count = -22758.10686221 eV  (n_scf = 17, accepted)
ramp step   4: up U = 1.0000 eV  F+E_penalty+E_count = -22756.62402054 eV  (n_scf = 20, accepted)
ramp step   5: up U = 1.5000 eV  F+E_penalty+E_count = -22755.16938245 eV  (n_scf = 22, accepted)
ramp step   6: up U = 2.2500 eV  F+E_penalty+E_count = -22753.03881094 eV  (n_scf = 24, accepted)
ramp step   7: up U = 3.0000 eV  F+E_penalty+E_count = -22750.97095058 eV  (n_scf = 27, accepted)
ramp step   8: up U = 3.7500 eV  F+E_penalty+E_count = -22748.96881763 eV  (n_scf = 29, accepted)
ramp step   9: up U = 4.5000 eV  F+E_penalty+E_count = -22747.03774591 eV  (n_scf = 32, accepted)
ramp step  10: up U = 5.2500 eV  F+E_penalty+E_count = -22745.18487563 eV  (n_scf = 33, accepted)
ramp step  11: up U = 5.3400 eV  F+E_penalty+E_count = -22744.96806343 eV  (n_scf = 26, accepted)

The routes to the ground state at that U, polymorph S7. Each is named for its start, which the run is free to leave. The fillings tried have the nominal charge's count of electrons, or one within an electron of it. Where none of them beat the state that the search began with, an element's lowest filling is that state's
route                          E (eV)        gap (eV)  moments (μB)
lowest of all                  -22744.96806  0.242     O |m| 0.01 to 0.35 V +1.36,+1.18,+1.36,+1.18
each element's lowest filling  -22744.96801  0.242     O |m| 0.01 to 0.35 V +1.36,+1.18,+1.36,+1.18
Our code's search              -22744.96806  0.242     O |m| 0.01 to 0.35 V +1.36,+1.18,+1.36,+1.18
U-ramping                      -22744.96806  0.242     O |m| 0.01 to 0.35 V +1.36,+1.18,+1.36,+1.18

The state that goes on, after relaxation of the cell and atoms in r²SCAN+U+D4, polymorph S7
state      atoms  volume (Å³ an atom)  space group  E (eV)        gap (eV)  moments (μB)
filling 1  24     12.883               P-1          -22747.44356  0.151     O |m| 0.01 to 0.35 S -0.06,-0.12,-0.06,-0.12 V +1.46,+1.32,+1.46,+1.32

The primitive cell to which the supercells and wavevectors below refer, and its spins, polymorph S7
a =   5.9883  -0.0114   0.0444  (Å; length 5.988)
b =  -2.1620   6.0438  -0.0682  (Å; length 6.419)
c =  -1.6600  -0.7080   8.5425  (Å; length 8.731)
element  fractional position   moment (μB)
V        0.3078 0.2249 0.1814  +1.46
V        0.4903 0.1836 0.8675  +1.32
V        0.6925 0.7757 0.8180  +1.46
V        0.5100 0.8170 0.1319  +1.32

Collinear spin orders in r²SCAN+U, polymorph S7: the lowest 14 of 45, each against parallel spins in its own supercell (rows of the matrix on the primitive cell)
supercell    spins         above parallel (meV a primitive cell)  gap (eV)
100/010/001  uddu          -63.316                                0.40
101/010/002  udduduud      -58.273                                0.29
101/012/003  udduudduduud  -55.052                                0.30
200/010/001  udduduud      -51.756                                0.30
101/011/002  udduduud      -51.197                                0.27
100/020/001  uuuudddd      -50.371                                0.33
102/012/003  udduudduduud  -49.235                                0.26
101/011/003  udduudduduud  -48.628                                0.26
110/030/001  uuuuuddudddd  -45.571                                0.28
100/011/002  udduduud      -43.985                                0.20
110/020/001  udduduud      -42.159                                0.28
100/011/002  uuuudddd      -39.458                                0.34
110/020/001  uuuudddd      -37.128                                0.29
101/011/003  uuuuduuddddd  -36.049                                0.30

The order that is called the lowest from here on, polymorph S7
uddu in 100/010/001

Heisenberg fit, E = −Σ J s·s′ over pairs of unit spins within 7.0 Å, polymorph S7: 45 orders, rms energy 214.413 meV, rms miss of an order that is left out 27.918 meV
pair  distance (Å)  pairs a cell  J (meV)         error (meV)
V–V   3.17–3.17     2             0.928           1.805
V–V   3.29–3.29     2             -3.140          1.813
V–V   3.35–3.35     1             -4.479          3.434
V–V   3.64–3.64     2             91.716          1.708
V–V   4.48–4.48     1             1.885           3.152
V–V   4.54–4.54     2             -0.987          1.755
V–V   4.58–4.59     1             -1.899          3.299
V–V   5.05–5.07     3             -0.808          1.545
V–V   5.52–5.52     1             1.095           3.155
V–V   5.92–5.92     2             -0.692          1.685
V–V   5.99–5.99     4             -0.397          0.788
V–V   6.06–6.06     1             -2.259          2.344
V–V   6.13–6.13     1             not determined
V–V   6.42–6.42     6             -0.804          0.685
V–V   6.62–6.62     2             -0.607          1.319
V–V   6.71–6.71     1             not determined
V–V   6.82–6.83     1             not determined
V–V   6.95–6.95     2             not determined

Our DFT code, HSE06, polymorph S7, the lowest order, run in supercell 101/010/002
Crystal: 48 atoms, lattice volume = 618.374 Å³
Magnetization: 0.0000 μB (160.0000 up, 160.0000 down)
Absolute magnetization: 16.3594 μB (∫|ρ↑−ρ↓|, with the PAW one-centre terms)
E sigma→0 (E₀):  -45405.880317 eV

Our DFT code, HSE06, polymorph S7, a rival (udduduud in 101/010/002), run in supercell 101/010/002
Crystal: 48 atoms, lattice volume = 618.374 Å³
Magnetization: 0.0000 μB (160.0000 up, 160.0000 down)
Absolute magnetization: 16.2922 μB (∫|ρ↑−ρ↓|, with the PAW one-centre terms)
E sigma→0 (E₀):  -45405.869399 eV

That rival above the lowest order, polymorph S7. It is the closest among the orders that fit one supercell with the lowest, kept their moments before the hybrid and differ from it in the fitted pairs' alignments. The hybrid's difference is rounded to a hundredth of a meV
functional  meV a primitive cell
r²SCAN+U    5.043
HSE06       5.460

Classical Monte Carlo on the fitted couplings, without anisotropy, polymorph S7. Those that aren't determined keep the damped fit's own values. The order parameter m is the root of the spins' share in their strongest wavevector, and the other columns are the largest cell's. χ is from the net moment's mean square with nothing subtracted, so in a cell with a net moment it grows with the cell
T (K)  m, 576 spins  m, 1536 spins  m, 3840 spins  C (k_B a spin)  χ (μB/T a spin)  net moment / saturation  wavevector
8.82   0.817         0.840          0.898          1.06            0.00319          0.004                    0.25 0.6 0.75
10.9   0.802         0.824          0.869          1.03            0.00336          0.004                    0.25 0.6 0.75
14.5   0.758         0.707          0.816          1.35            0.00377          0.005                    0.25 0.6 0.75
19.2   0.681         0.661          0.721          1.05            0.00333          0.006                    0.25 0.6 0.75
23.8   0.573         0.552          0.516          1.37            0.00378          0.007                    0.25 0.6 0.75
31.5   0.361         0.259          0.187          1.25            0.00376          0.008                    0.25 0.6 0.625
41.8   0.273         0.193          0.133          0.95            0.00407          0.009                    0.333 0.6 0.75
51.7   0.234         0.157          0.110          0.85            0.00447          0.011                    0.417 0.5 0.5

Peaks in that Monte Carlo, polymorph S7
spins  peak of m's variance (K)  maximum of smoothed C (K)  its height (k_B a spin)
576    17.74                     17.9                       1.19
1536   14.84                     31.5                       1.23
3840   25.65                     5                          1.41
peak of m's variance for 8 sets of couplings drawn from the fit's errors, each cooled through half as many temperatures, 576 spins (K): 77.18, 53.21, 46.49, 53.8, 77.12, 83.67, 104.35, 44.83
their standard deviation (K): 21.22
m at the lowest temperature (2 K), from the smallest cell to the largest: 0.963, 0.938, 0.979
the largest cell's strongest wavevector at the 20 temperatures below the peak: 0.25 0.6 0.75 at 20
its highest m there: 0.979

The lowest order after its own relaxation in r²SCAN+U+D4, polymorph S7
state         atoms  volume (Å³ an atom)  space group  E (eV)        gap (eV)  moments (μB)
lowest order  24     12.959               P-1          -22747.51862  0.373     O |m| 0.00 to 0.33 S +0.02,-0.12,-0.02,+0.12 V +1.47,-1.35,-1.47,+1.35


Our DFT code, the lowest of the runs with spin–orbit coupling, polymorph S7. Fully relativistic potentials give this energy a zero of its own.
  R²SCAN+U gives a shell that isn't half full too little orbital moment, in an f shell by several times, so its orbital and total
  moments here are unreliable
Magnetization: |M| = 0.0000 μB,  M = (-0.0000, -0.0000, -0.0000) μB
E sigma→0 (E₀):  -22740.551753 eV
--- Hubbard shell moments (per corrected site; Tr N in electrons; μ in μ_B) ---
  shell 0 (V): Tr N=3.0787  μ_S=(+1.9711, -0.1278, +0.0381)  μ_L=(-0.0397, +0.0029, +0.0083)  μ=(+1.9314, -0.1250, +0.0464)
  shell 1 (V): Tr N=3.1054  μ_S=(-1.9206, +0.1242, -0.0371)  μ_L=(+0.0389, -0.0030, -0.0077)  μ=(-1.8817, +0.1212, -0.0448)
  shell 2 (V): Tr N=3.0787  μ_S=(-1.9711, +0.1278, -0.0381)  μ_L=(+0.0397, -0.0029, -0.0083)  μ=(-1.9314, +0.1250, -0.0464)
  shell 3 (V): Tr N=3.1054  μ_S=(+1.9205, -0.1242, +0.0371)  μ_L=(-0.0389, +0.0030, +0.0077)  μ=(+1.8816, -0.1212, +0.0448)



Our DFT code, high-frequency dielectric response in HSE06, polymorph S7
The run left the spins that it started with, so it sets no share of exact exchange, and the final method is HSE06+D4.

On the structure relaxed in HSE06+D4, polymorph S7 (24 atoms, P-1, 12.266 Å³ an atom). The gaps are between the points of a coarse k-mesh, and so are upper limits
method and order          E (eV)        gap (eV)  net moment (μB)  moments (μB)
HSE06+D4, lowest order    -22707.82212  2.121     0.0              O |m| 0.00 to 0.13 V +1.41,-0.76,-1.41,+0.76
HSE06+D4, parallel spins  -22707.80911  1.895     6.0              O |m| 0.00 to 0.13 V +1.41,+0.77,+1.41,+0.77

The lowest order's own cell after that relaxation, and its moments over 0.3 μB, polymorph S7
a =   5.9552  -0.0121   0.0244  (Å; length 5.955)
b =  -2.1507   6.0572  -0.0298  (Å; length 6.428)
c =  -1.6768  -0.6688   8.1625  (Å; length 8.360)
element  fractional position   moment (μB)
V        0.3081 0.2179 0.1797  +1.41
V        0.5016 0.1984 0.8613  -0.76
V        0.6921 0.7828 0.8197  -1.41
V        0.4987 0.8021 0.1381  +0.76

Starting structure, polymorph S2 (state S1), from a relaxation in r²SCAN+rVV10 that was later run again
atoms  volume (Å³ an atom)
24     11.774

The state that goes on, after relaxation of the cell and atoms in r²SCAN+D4, polymorph S2
state    atoms  volume (Å³ an atom)  space group  E (eV)        gap (eV)  moments (μB)
start 1  24     12.303               P-1          -22761.62021  0.268     O |m| 0.00 to 0.17 V +1.19,+1.01,+1.19,+1.01

The primitive cell to which the supercells and wavevectors below refer, and its spins, polymorph S2
a =   5.9851   0.0050  -0.0845  (Å; length 5.986)
b =  -2.1332   5.9951   0.0641  (Å; length 6.364)
c =  -1.5538  -0.7343   8.2443  (Å; length 8.422)
element  fractional position   moment (μB)
V        0.3137 0.2322 0.1808  +1.19
V        0.4938 0.1868 0.8585  +1.01
V        0.6866 0.7685 0.8185  +1.19
V        0.5064 0.8139 0.1408  +1.01

Collinear spin orders in r²SCAN, polymorph S2: the lowest 14 of 48, each against parallel spins in its own supercell (rows of the matrix on the primitive cell)
supercell    spins         above parallel (meV a primitive cell)  gap (eV)
100/020/001  uuuudddd      -26.669                                0.49
100/010/002  udduduud      -24.303                                0.50
110/020/001  uuuudddd      -23.143                                0.51
100/011/003  uuuuduuddddd  -16.698                                0.49
100/030/001  uuuuuddudddd  -15.050                                0.45
101/010/002  udduduud      -14.431                                0.61
100/011/002  udduduud      -14.149                                0.43
100/011/002  uuuudddd      -13.362                                0.51
100/012/003  udduudduduud  -12.922                                0.44
120/030/001  uuuuduuddddd  -11.619                                0.53
101/011/002  udduduud      -11.185                                0.49
102/012/003  uuuuuddudddd  -9.911                                 0.49
101/011/002  uuuudddd      -8.757                                 0.50
100/010/001  uddu          -7.852                                 0.53

The order that is called the lowest from here on, polymorph S2
uuuudddd in 100/020/001

Heisenberg fit, E = −Σ J s·s′ over pairs of unit spins within 7.0 Å, polymorph S2: 22 orders, rms energy 122.499 meV, rms miss of an order that is left out 13.686 meV
pair  distance (Å)  pairs a cell  J (meV)         error (meV)
V–V   3.16–3.16     2             0.064           5.668
V–V   3.27–3.27     2             -7.013          2.180
V–V   3.38–3.38     1             5.728           3.768
V–V   3.53–3.53     2             99.325          6.697
V–V   4.47–4.47     1             2.468           3.295
V–V   4.59–4.61     3             0.295           0.799
V–V   4.88–4.88     1             not determined
V–V   5.03–5.03     2             0.103           2.381
V–V   5.47–5.47     1             -0.242          2.528
V–V   5.62–5.62     2             -1.651          1.990
V–V   5.94–5.94     1             not determined
V–V   5.99–5.99     4             0.084           1.034
V–V   6.02–6.02     1             not determined
V–V   6.27–6.27     1             not determined
V–V   6.36–6.36     4             2.203           1.075
V–V   6.49–6.49     1             -5.198          1.484
V–V   6.52–6.52     4             -2.828          1.274
V–V   6.93–6.94     4             not determined
V–V   6.96–6.97     2             not determined
